# Powder patterns and thermal motion: Zn3Ga8Co, polymorph S91

DFT here is VASP in r²SCAN+rVV10.

Zn3Ga8Co is treated as an alloy, with no charges.

Conventional cell of polymorph S91 at 300 K, from DFT's static cell and the learned potential's expansion by zero-point and thermal motion together
| Space group | a (Å) | b | c | α (°) | β | γ |
| --- | --- | --- | --- | --- | --- | --- |
| P4/mcc | 6.231 | 6.231 | 9.948 | 90.0 | 90.0 | 90.0 |

Its highest X-ray peaks from 2θ = 3.1° to 70°, simulated for a wavelength of 1.5406 Å and lines 0.12° wide, each given by the reflection that adds the most at its top, and how far the learned potential's own cell would shift that
| h k l | d (Å) | 2θ (°) | Peak's height (highest = 100) | Shift in 2θ (°) |
| --- | --- | --- | --- | --- |
| 2 1 1 | 2.683 | 33.36 | 100 | −0.35 |
| 2 2 0 | 2.203 | 40.93 | 17 | −0.43 |
| 1 1 4 | 2.166 | 41.67 | 69 | −0.48 |
| 2 1 3 | 2.133 | 42.33 | 90 | −0.47 |
| 3 1 0 | 1.971 | 46.02 | 81 | −0.49 |
| 2 0 4 | 1.944 | 46.69 | 43 | −0.53 |

Mean square displacements in S91 at 300 K, in the learned potential (Å²)
| Co | Zn | Ga |
| --- | --- | --- |
| 0.0077 | 0.0154 | 0.0137 |

Limits and warnings
Texture, absorption, anomalous scattering and diffuse scattering are left out.
In S91 45% of the rms force at 600 K isn't harmonic, so its values at that temperature and above are rough.
Fluorescence from Co would raise the background at this wavelength (copper Kα₁).
